# Carrier masses: CeCr2AgO8, polymorph S44

The nominal charges in CeCr2AgO8 are Ce +3, Cr +6, Ag +1 and O -2.

Conditions
Spin–orbit coupling is left out, though it's strong in the open f shell of Ce. So the moments are of spin alone, and wherever f states carry the current these values may be off by far more than their error bars.
The open shells' filling is the one in which this run settled, from one start. If another filling lies lower, the gap could differ, and the masses by far more than their error bars.

Band edges (VASP, r²SCAN+U without spin–orbit coupling; interpolated by BoltzTraP2)
| State | Share that it stands for at 300 K | k-points | Valence top (eV) | Conduction bottom (eV) | Gap (eV) | Fit's miss at held-out points (meV) |
| --- | --- | --- | --- | --- | --- | --- |
| S44 | 1.00 | 112 | 2.830 | 4.434 | 1.604 | 1.2 |

Spins
U − J is 4.9 eV on Ce f, as fixed by matching HSE06's gap in this compound. The moments were started parallel, as in the lowest of the calculated orders, and the cell ended with 2.0 μB. That state is kept at every temperature. That parts the two spins' edges by 43 meV for holes and 18 meV for electrons. Once heat disorders the moments both spins would count alike, which can double a band's effective density of states and add up to (k/e) ln 2 to the size of its Seebeck coefficient.

Effective masses at 300 K and a net doping of 10¹⁷ per cm³, in mₑ (BoltzTraP2; the conductivity mass is the harmonic mean of three perpendicular axes; k and [u v w], a lattice direction within 8°, refer to the cell that was run, which may be oblique and unlike the conventional one, and directions in round brackets are Cartesian in its frame; ± is the largest change with a tenth of the k-points left out)
| State | Carriers | Edge at k | Valleys there, with spin | Band's width (eV) | Conductivity mass | Lightest | Heaviest | Density-of-states mass |
| --- | --- | --- | --- | --- | --- | --- | --- | --- |
| S44 | holes | (−0.367, 0.3, 0.117) | 2 | 0.08 | 20.5 ± 0.4 | 14 along (0.53, 0.83, 0.18) | over 30 along (0.84, −0.51, −0.15) | 11 |
| S44 | electrons | (0, 0, 0.5) | 1 | 0.26 | 4.16 ± 0.02 | 2.1 along (0.95, 0.30, −0.01) | over 30 along (0.01, −0.01, 1.00) | 5.0 |

The undoped crystal, with the gap for atoms at rest as these bands have it
| State | T (K) | Gap (eV) | N_c (per cm³) | N_v (per cm³) | Carriers of each kind (per cm³) |
| --- | --- | --- | --- | --- | --- |
| S44 | 300 | 1.60 | 2.8×10²⁰ | 8.9×10²⁰ | 1.7×10⁷ |
| S44 | 600 | 1.60 | 9.6×10²⁰ | 2.6×10²¹ | 2.9×10¹⁴ |
| S44 | 900 | 1.60 | 2.0×10²¹ | 4.4×10²¹ | 9.7×10¹⁶ |

No mobility from the Boltzmann equation
For holes and electrons: Moments that heat has disordered would scatter the carriers and change their bands, which this calculation leaves out.

Wall time and hardware
VASP, r²SCAN+U, the density and the bands at 112 k-points, with their fit; 24 atoms; 6820 s on 16 CPUs (AMD EPYC)
BoltzTraP2, four fits of the bands with their transport sums; 24 atoms; 20 s on 4 CPUs (AMD EPYC)
BoltzTraP2, one fit with the sums for the Hall factor; 24 atoms; 27 s on 16 CPUs (AMD EPYC)

Further known sources of error: the electrons' incomplete convergence.
